# Carrier masses: K3AgSe2O6, polymorph F3

The nominal charges in K3AgSe2O6 are K +1, Ag +1, Se +4 and O -2.

Band edges (VASP, r²SCAN without spin–orbit coupling; interpolated by BoltzTraP2)
| State | Share that it stands for at 300 K | k-points | Valence top (eV) | Conduction bottom (eV) | Gap (eV) | Fit's miss at held-out points (meV) |
| --- | --- | --- | --- | --- | --- | --- |
| F3-1 | 1.00 | 121 | 2.711 | 6.542 | 3.831 | 1.5 |

Effective masses at 300 K and a net doping of 10¹⁷ per cm³, in mₑ (BoltzTraP2; the conductivity mass is the harmonic mean of three perpendicular axes; k and [u v w], a lattice direction within 8°, refer to the cell that was run, which may be oblique and unlike the conventional one, and directions in round brackets are Cartesian in its frame; ± is the largest change with a tenth of the k-points left out)
| State | Carriers | Edge's character in the run that relaxed the cell | Edge at k | Valleys there, with spin | Band's width (eV) | Conductivity mass | Lightest | Heaviest | Density-of-states mass |
| --- | --- | --- | --- | --- | --- | --- | --- | --- | --- |
| F3-1 | holes | Ag d 53%, O p 42% | (0.5, 0.5, 0) | 2 | 0.68 | 5.13 ± 0.16 | 4.7 along [1 1 0] | 5.8 along [0 1 2] | 7.1 |
| F3-1 | electrons | O p 30%, Se p 18%, Ag s 14%, O s 13%, K s 12% | (−0.167, −0.167, −0.333) | 4 | 0.31 | 1.72 ± 0.06 | 1.0 along [0 1 2] | 3.0 along [−1 1 0] | 2.8 |

The undoped crystal, with the gap for atoms at rest widened by 2.99 eV, as the dielectric-dependent hybrid of r²SCAN widens it
| State | T (K) | Gap (eV) | N_c (per cm³) | N_v (per cm³) | Carriers of each kind (per cm³) |
| --- | --- | --- | --- | --- | --- |
| F3-1 | 300 | 6.82 | 1.2×10²⁰ | 4.8×10²⁰ | 1.2×10⁻³⁷ |
| F3-1 | 600 | 6.82 | 4.4×10²⁰ | 1.2×10²¹ | 1.6×10⁻⁸ |
| F3-1 | 900 | 6.82 | 8.9×10²⁰ | 1.9×10²¹ | 100 |

The doped crystal at 300 K with one time between collisions (none for a conductivity mass over 3, and no Hall factor across an axis with such a mass)
| State | Carriers | Hall factor at 10¹⁷, for a field along the lightest, middle and heaviest axes |
| --- | --- | --- |
| F3-1 | electrons | none, none, 0.99 |

No mobility from the Boltzmann equation
For holes: The holes' conductivity mass is over 3 electron masses, so they would go only about an atomic spacing between collisions, and band transport doesn't describe them.
For electrons: It would need the static permittivity and the elastic constants of this cell from DFT.

Wall time and hardware
VASP, r²SCAN, the density and the bands at 121 k-points, with their fit; 24 atoms; 382 s on 60 CPUs (Intel Xeon)
BoltzTraP2, four fits of the bands with their transport sums; 24 atoms; 16 s on 4 CPUs (Intel Xeon @ 2.80GHz)
BoltzTraP2, one fit with the sums for the Hall factor; 24 atoms; 8 s on 16 CPUs (AMD EPYC)
